# Thermal expansion and heat capacity: Mn2Si3S9O, polymorph F2

The nominal charges in Mn2Si3S9O are Mn +4, Si +4, S -2 and O -2.

Thermal expansion and heat capacity of polymorph F2, from harmonic phonons in the learned potential
Polymorph F2's values are those of ordering F2-1 (P1, 30 atoms) alone. It stands for 100% of the weight at 300 K, which is its own and that of any other orderings that weren't calculated and are assigned to it. It is periodic, so disorder among the sites isn't included.
| At 300 K | Value | Error bar | The bar covers |
| --- | --- | --- | --- |
| Volume expansion, first order (10⁻⁶/K) | 29.2 | ±2.2 | supercell, mesh and strain; the two theories; the potential against DFT |
| Volume expansion, quasi-harmonic over volume (10⁻⁶/K) | 30.8 | ±2.3 | the two theories; the fit's range; the potential against DFT |
| Grüneisen parameter, αBV/Cv | 0.35 | ±0.02 | supercell, mesh and strain; the two theories; the potential against DFT |
| Cp (J/(K mol of atoms)) | 20.58 | ±0.01 | supercell, mesh and strain; the expansion's bar |
| Vibrational entropy (J/(K mol of atoms)) | 26.02 | ±0.37 | supercell, mesh and strain; the potential against DFT |
| Static bulk modulus (GPa) | 17.9 | ±0.5 | supercell, mesh and strain; the potential against DFT |
| Bulk modulus, quasi-harmonic over volume (GPa) | 17.0 | ±0.5 | the fit's range; the potential against DFT |
| Cp (J/(g K)) | 0.619 | ±0.001 | supercell, mesh and strain; the expansion's bar |
| Debye temperature of the hot limit, from the mean square frequency (K) | 678 | not calculated | nothing |

Linear expansion of F2 at 300 K, to first order (10⁻⁶/K)
| Run | Along a | Along b | Along c | Least principal value | Middle | Greatest |
| --- | --- | --- | --- | --- | --- | --- |
| Main | 9.2 | 12.8 | 7.6 | −1.2 | 12.8 | 17.5 |
| Repeated with other settings | 8.8 | 12.7 | 7.5 | −0.6 | 12.7 | 16.7 |

Against temperature
| T (K) | Volume expansion, first order (10⁻⁶/K) | Volume expansion, quasi-harmonic over volume (10⁻⁶/K) | Cp, first order (J/(g K)) | Bulk modulus, quasi-harmonic over volume (GPa) |
| --- | --- | --- | --- | --- |
| 100 | 19.6 | 20.1 | 0.325 | 17.4 |
| 200 | 26.5 | 27.5 | 0.523 | 17.2 |
| 300 | 29.2 | 30.8 | 0.619 | 17.0 |
| 400 | 30.4 | 32.6 | 0.668 | 16.8 |
| 600 | 31.5 | 35.0 | 0.713 | 16.3 |
| 900 | 32.0 | 37.7 | 0.739 | 15.6 |

Sources of the error bar on the first-order volume expansion of F2, added in quadrature
| Source | Arithmetic | Change (10⁻⁶/K) |
| --- | --- | --- |
| supercell, mesh and strain | 28.82 − 29.16 | −0.34 |
| the two theories | 30.76 − 29.16 | 1.60 |
| the potential against DFT | 29.16 × (1.03²/1.01 − 1) | 1.47 |

Limits and warnings
No bar covers anharmonicity beyond the quasi-harmonic level or the functional's error. The test against DFT enters only as overall ratios of the forces in a fixed cell, and strains nothing, so the potential's error can be far over these bars, most of all in the bulk modulus.
The potential has no spins, so magnetic order, its heat capacity and its coupling to the lattice are left out.
For Mn in F2 42% of the rms force isn't harmonic at 600 K, so that element's motion is rough from there.
No separate long-range electric term is added to the phonons, so the splitting of longitudinal from transverse optical modes is missing at Γ and rough near it.
Values above room temperature assume that the phase survives.

Wall time and hardware
The relaxation and the phonons at rest, under strain and at each volume, with their tests, in the learned potential, for F2 (30 atoms in the cell): 49 s on one H100 and 20 CPU cores, both shared with up to five other calculations.
